# A comparison of methods: CsRbAgBrF2

The nominal charges in CsRbAgBrF2 are Cs +1, Rb +1, Ag +1, Br -1 and F -1.

VASP's OUTCAR for polymorph F1, relaxed in r2SCAN+D3(BJ)
  FREE ENERGIE OF THE ION-ELECTRON SYSTEM (eV)
  ---------------------------------------------------
  free  energy   TOTEN  =      -188.9944594917 eV
  energy  without entropy=     -188.9944594917  energy(sigma->0) =     -188.99445949
 Edisp (eV)   -1.12485
  in kB      -2.41981    -2.28003    -2.37822     0.00000     0.00000     0.00000
  external pressure =       -2.36 kB  Pullay stress =        0.00 kB
 VOLUME and BASIS-vectors are now :
 -----------------------------------------------------------------------------
  energy-cutoff  :      600.00
  volume of cell :      302.23
      direct lattice vectors                 reciprocal lattice vectors
     4.348922032  0.000000000  0.000000000     0.229942039  0.000000000  0.000000000
     0.000000000  6.614026275  0.000000000     0.000000000  0.151193835  0.000000000
     0.000000000  0.000000000 10.507289173     0.000000000  0.000000000  0.095172026
  length of vectors
     4.348922032  6.614026275 10.507289173     0.229942039  0.151193835  0.095172026

VASP's OUTCAR for polymorph F1, relaxed in r2SCAN+D4
  FREE ENERGIE OF THE ION-ELECTRON SYSTEM (eV)
  ---------------------------------------------------
  free  energy   TOTEN  =      -188.5107412703 eV
  energy  without entropy=     -188.5107412703  energy(sigma->0) =     -188.51074127
  Edisp (eV):   -0.62965
  in kB      -2.43659    -2.31434    -2.38357     0.00000     0.00000     0.00000
  external pressure =       -2.38 kB  Pullay stress =        0.00 kB
 VOLUME and BASIS-vectors are now :
 -----------------------------------------------------------------------------
  energy-cutoff  :      600.00
  volume of cell :      306.10
      direct lattice vectors                 reciprocal lattice vectors
     4.348951475  0.000000000  0.000000000     0.229940482  0.000000000  0.000000000
     0.000000000  6.649272515  0.000000000     0.000000000  0.150392392  0.000000000
     0.000000000  0.000000000 10.585335707     0.000000000  0.000000000  0.094470315
  length of vectors
     4.348951475  6.649272515 10.585335707     0.229940482  0.150392392  0.094470315

VASP's OUTCAR for polymorph S107, relaxed in r2SCAN+D3(BJ)
  FREE ENERGIE OF THE ION-ELECTRON SYSTEM (eV)
  ---------------------------------------------------
  free  energy   TOTEN  =      -188.8559128718 eV
  energy  without entropy=     -188.8559128718  energy(sigma->0) =     -188.85591287
 Edisp (eV)   -1.12770
  in kB      -2.36096    -2.03860    -2.00239     0.00000     0.00000     0.01197
  external pressure =       -2.13 kB  Pullay stress =        0.00 kB
 VOLUME and BASIS-vectors are now :
 -----------------------------------------------------------------------------
  energy-cutoff  :      600.00
  volume of cell :      306.34
      direct lattice vectors                 reciprocal lattice vectors
     3.926733252  0.000000000 -0.000125001     0.254664620  0.000000000  0.000240370
     0.000000000  7.790005776  0.000000000     0.000000000  0.128369610  0.000000000
    -0.009452635  0.000000000 10.014783838     0.000003179  0.000000000  0.099852383
  length of vectors
     3.926733254  7.790005776 10.014788299     0.254664733  0.128369610  0.099852383

VASP's OUTCAR for polymorph S107, relaxed in r2SCAN+D4
  FREE ENERGIE OF THE ION-ELECTRON SYSTEM (eV)
  ---------------------------------------------------
  free  energy   TOTEN  =      -188.3748368431 eV
  energy  without entropy=     -188.3748368431  energy(sigma->0) =     -188.37483684
  Edisp (eV):   -0.63524
  in kB      -2.77253    -2.44598    -2.50377     0.00000     0.00000     0.01021
  external pressure =       -2.57 kB  Pullay stress =        0.00 kB
 VOLUME and BASIS-vectors are now :
 -----------------------------------------------------------------------------
  energy-cutoff  :      600.00
  volume of cell :      310.91
      direct lattice vectors                 reciprocal lattice vectors
     3.941805683  0.000000000  0.000536164     0.253690815  0.000000000  0.000196115
     0.000000000  7.813712208  0.000000000     0.000000000  0.127980142  0.000000000
    -0.007803505  0.000000000 10.094462966    -0.000013475  0.000000000  0.099064200
  length of vectors
     3.941805719  7.813712208 10.094465983     0.253690890  0.127980142  0.099064201

VASP's OUTCAR for polymorph S117, relaxed in r2SCAN+D3(BJ)
  FREE ENERGIE OF THE ION-ELECTRON SYSTEM (eV)
  ---------------------------------------------------
  free  energy   TOTEN  =      -849.82893078 eV
  energy  without entropy=     -849.82893078  energy(sigma->0) =     -849.82893078
 Edisp (eV)   -5.08146
  in kB      -3.54429    -2.21983    -2.19398     0.00674     0.03145    -0.01501
  external pressure =       -2.65 kB  Pullay stress =        0.00 kB
 VOLUME and BASIS-vectors are now :
 -----------------------------------------------------------------------------
  energy-cutoff  :      600.00
  volume of cell :     1376.77
      direct lattice vectors                 reciprocal lattice vectors
     3.927925508 -0.000216762  0.000686759     0.254587348  0.000009447 -0.000195974
    -0.000552213 15.369693111  0.023556475     0.000005677  0.065081387 -0.011926085
     0.017404534  4.180187485 22.811550941    -0.000007670 -0.000067207  0.043849762
  length of vectors
     3.927925574 15.369711173 23.191401998     0.254587423  0.066165085  0.043849814

VASP's OUTCAR for polymorph S117, relaxed in r2SCAN+D4
  FREE ENERGIE OF THE ION-ELECTRON SYSTEM (eV)
  ---------------------------------------------------
  free  energy   TOTEN  =      -847.65862993 eV
  energy  without entropy=     -847.65862993  energy(sigma->0) =     -847.65862993
  Edisp (eV):   -2.87281
  in kB      -2.93496    -1.63977    -1.59121     0.00750     0.06322    -0.01345
  external pressure =       -2.06 kB  Pullay stress =        0.00 kB
 VOLUME and BASIS-vectors are now :
 -----------------------------------------------------------------------------
  energy-cutoff  :      600.00
  volume of cell :     1391.60
      direct lattice vectors                 reciprocal lattice vectors
     3.941118134 -0.000076442  0.001480604     0.253735191  0.000000622 -0.000246027
    -0.000002659 15.422190291  0.036253968     0.000005741  0.064869682 -0.011932027
     0.022199171  4.213170635 22.905343452    -0.000016411 -0.000102674  0.043676837
  length of vectors
     3.941118413 15.422232903 23.289612668     0.253735311  0.065957933  0.043676961

VASP's OUTCAR for polymorph S117, relaxed in r2SCAN+rVV10
  FREE ENERGIE OF THE ION-ELECTRON SYSTEM (eV)
  ---------------------------------------------------
  free  energy   TOTEN  =      -827.31411879 eV
  energy  without entropy=     -827.31411879  energy(sigma->0) =     -827.31411879
  in kB      -3.29576    -1.95880    -1.93585    -0.01787    -0.06498    -0.01181
  external pressure =       -2.40 kB  Pullay stress =        0.00 kB
 VOLUME and BASIS-vectors are now :
 -----------------------------------------------------------------------------
  energy-cutoff  :      600.00
  volume of cell :     1361.02
      direct lattice vectors                 reciprocal lattice vectors
     3.916391497 -0.002306452 -0.003647246     0.255336633 -0.000155582 -0.000390008
     0.009279339 15.310548973 -0.032522616     0.000027255  0.065288893 -0.012020995
     0.037201466  4.177509185 22.689132868     0.000041084  0.000093560  0.044056669
  length of vectors
     3.916393874 15.310586327 23.070537862     0.255336978  0.066386329  0.044056788

VASP's OUTCAR for polymorph S132, relaxed in r2SCAN+D3(BJ)
  FREE ENERGIE OF THE ION-ELECTRON SYSTEM (eV)
  ---------------------------------------------------
  free  energy   TOTEN  =      -377.6436493926 eV
  energy  without entropy=     -377.6436493926  energy(sigma->0) =     -377.64364939
 Edisp (eV)   -2.22620
  in kB      -3.29975    -2.15266    -2.05044     0.00045     0.07618     0.01832
  external pressure =       -2.50 kB  Pullay stress =        0.00 kB
 VOLUME and BASIS-vectors are now :
 -----------------------------------------------------------------------------
  energy-cutoff  :      600.00
  volume of cell :      620.93
      direct lattice vectors                 reciprocal lattice vectors
     3.955338296  0.000169044 -0.002286074     0.252823181  0.000014683  0.000530466
    -0.000468103  7.814907518  0.006785821     0.000000803  0.127951145  0.010851361
    -0.042045971 -1.703510239 20.086523045     0.000028774 -0.000043224  0.049781019
  length of vectors
     3.955338960  7.814910478 20.158673642     0.252823738  0.128410465  0.049781046

VASP's OUTCAR for polymorph S132, relaxed in r2SCAN+D4
  FREE ENERGIE OF THE ION-ELECTRON SYSTEM (eV)
  ---------------------------------------------------
  free  energy   TOTEN  =      -376.6918737265 eV
  energy  without entropy=     -376.6918737265  energy(sigma->0) =     -376.69187373
  Edisp (eV):   -1.25664
  in kB      -3.50034    -2.39218    -2.22120    -0.00162     0.06037     0.01493
  external pressure =       -2.70 kB  Pullay stress =        0.00 kB
 VOLUME and BASIS-vectors are now :
 -----------------------------------------------------------------------------
  energy-cutoff  :      600.00
  volume of cell :      629.30
      direct lattice vectors                 reciprocal lattice vectors
     3.968720991  0.000149517 -0.002922748     0.251970762  0.000016036  0.000566464
    -0.000509391  7.840103662  0.004643565     0.000003158  0.127542930  0.010812771
    -0.045357103 -1.714537669 20.223983452     0.000036414 -0.000029282  0.049443842
  length of vectors
     3.968722070  7.840105053 20.296581075     0.251971399  0.128000449  0.049443864

VASP's OUTCAR for polymorph S164, relaxed in r2SCAN+D3(BJ)
  FREE ENERGIE OF THE ION-ELECTRON SYSTEM (eV)
  ---------------------------------------------------
  free  energy   TOTEN  =      -755.29417836 eV
  energy  without entropy=     -755.29417836  energy(sigma->0) =     -755.29417836
 Edisp (eV)   -4.49591
  in kB      -2.21665    -2.55320    -2.10767    -0.02271    -0.06166     0.03344
  external pressure =       -2.29 kB  Pullay stress =        0.00 kB
 VOLUME and BASIS-vectors are now :
 -----------------------------------------------------------------------------
  energy-cutoff  :      600.00
  volume of cell :     1229.14
      direct lattice vectors                 reciprocal lattice vectors
     7.793255343  0.000228896 -0.000181109     0.128315524 -0.000082277 -0.024181717
     0.004449747  7.862511426 -0.003140086    -0.000003770  0.127185243 -0.001461903
     3.780430524  0.230679527 20.059326227     0.000001158  0.000019909  0.049851676
  length of vectors
     7.793255348  7.862513312 20.413756065     0.130574254  0.127193645  0.049851680

VASP's OUTCAR for polymorph S164, relaxed in r2SCAN+D4
  FREE ENERGIE OF THE ION-ELECTRON SYSTEM (eV)
  ---------------------------------------------------
  free  energy   TOTEN  =      -753.37783882 eV
  energy  without entropy=     -753.37783882  energy(sigma->0) =     -753.37783882
  Edisp (eV):   -2.53918
  in kB      -2.25390    -2.56379    -2.04025    -0.03185    -0.04901     0.01835
  external pressure =       -2.29 kB  Pullay stress =        0.00 kB
 VOLUME and BASIS-vectors are now :
 -----------------------------------------------------------------------------
  energy-cutoff  :      600.00
  volume of cell :     1244.92
      direct lattice vectors                 reciprocal lattice vectors
     7.815458238  0.000549887 -0.004892324     0.127936564 -0.000076406 -0.023949707
     0.004785466  7.889798218  0.000392884    -0.000009862  0.126746035 -0.001509154
     3.779125565  0.240657554 20.186884060     0.000031006 -0.000002485  0.049531340
  length of vectors
     7.815459789  7.889799679 20.538987174     0.130158975  0.126755020  0.049531350

VASP's OUTCAR for polymorph S164, relaxed in r2SCAN+rVV10
  FREE ENERGIE OF THE ION-ELECTRON SYSTEM (eV)
  ---------------------------------------------------
  free  energy   TOTEN  =      -735.27083687 eV
  energy  without entropy=     -735.27083687  energy(sigma->0) =     -735.27083687
  in kB      -1.88856    -2.31558    -2.01589    -0.04274     0.09520    -0.04582
  external pressure =       -2.07 kB  Pullay stress =        0.00 kB
 VOLUME and BASIS-vectors are now :
 -----------------------------------------------------------------------------
  energy-cutoff  :      600.00
  volume of cell :     1215.48
      direct lattice vectors                 reciprocal lattice vectors
     7.773972978  0.002131448 -0.019452994     0.128694447 -0.000110030  0.024002467
     0.002121163  7.839545586  0.024564266    -0.000030165  0.127552402  0.001921149
    -3.721547033 -0.301397620 19.952502226     0.000125510 -0.000157142  0.050140063
  length of vectors
     7.773997609  7.839584357 20.298844743     0.130913679  0.127566873  0.050140467

VASP's OUTCAR for polymorph S169, relaxed in r2SCAN+D3(BJ)
  FREE ENERGIE OF THE ION-ELECTRON SYSTEM (eV)
  ---------------------------------------------------
  free  energy   TOTEN  =      -755.28815665 eV
  energy  without entropy=     -755.28815665  energy(sigma->0) =     -755.28815665
 Edisp (eV)   -4.48434
  in kB      -2.63076    -2.98207    -2.59619    -0.03053     0.01321     0.03232
  external pressure =       -2.74 kB  Pullay stress =        0.00 kB
 VOLUME and BASIS-vectors are now :
 -----------------------------------------------------------------------------
  energy-cutoff  :      600.00
  volume of cell :     1232.26
      direct lattice vectors                 reciprocal lattice vectors
     7.797905207  0.003717832  0.004585212     0.128239348  0.000003596  0.000372075
    -0.000113413  7.869673934 -0.036962767    -0.000075275  0.127186970  0.024889605
    -0.058204057 -3.933198164 20.098638375    -0.000029394  0.000233905  0.049800303
  length of vectors
     7.797907442  7.869760739 20.479958497     0.128239888  0.129599473  0.049800861

VASP's OUTCAR for polymorph S169, relaxed in r2SCAN+D4
  FREE ENERGIE OF THE ION-ELECTRON SYSTEM (eV)
  ---------------------------------------------------
  free  energy   TOTEN  =      -753.36580277 eV
  energy  without entropy=     -753.36580277  energy(sigma->0) =     -753.36580277
  Edisp (eV):   -2.53525
  in kB      -2.10307    -2.44489    -1.96808     0.01222    -0.03769     0.00457
  external pressure =       -2.17 kB  Pullay stress =        0.00 kB
 VOLUME and BASIS-vectors are now :
 -----------------------------------------------------------------------------
  energy-cutoff  :      600.00
  volume of cell :     1246.75
      direct lattice vectors                 reciprocal lattice vectors
     7.824161741  0.000783575 -0.009901360     0.127809980  0.000050239  0.000605820
    -0.003087332  7.904255156 -0.004142050     0.000018038  0.126526858  0.024266944
    -0.094046745 -3.866858859 20.161714705     0.000062771  0.000026019  0.049604239
  length of vectors
     7.824168045  7.904256844 20.529397996     0.127811426  0.128832957  0.049604285

VASP's OUTCAR for polymorph S169, relaxed in r2SCAN+rVV10
  FREE ENERGIE OF THE ION-ELECTRON SYSTEM (eV)
  ---------------------------------------------------
  free  energy   TOTEN  =      -735.24935182 eV
  energy  without entropy=     -735.24935182  energy(sigma->0) =     -735.24935182
  in kB      -1.87184    -2.32842    -2.07065    -0.02082    -0.02889     0.00741
  external pressure =       -2.09 kB  Pullay stress =        0.00 kB
 VOLUME and BASIS-vectors are now :
 -----------------------------------------------------------------------------
  energy-cutoff  :      600.00
  volume of cell :     1217.89
      direct lattice vectors                 reciprocal lattice vectors
     7.784938282  0.000919804  0.014198239     0.128451912  0.000078863  0.000684875
    -0.004767563  7.855643722 -0.010390830    -0.000059418  0.127329162  0.024330353
    -0.103869143 -3.806311417 19.919491616    -0.000091589  0.000066364  0.050214288
  length of vectors
     7.784951284  7.855652040 20.280161283     0.128453762  0.129632886  0.050214415

VASP's OUTCAR for polymorph S180, relaxed in r2SCAN+D3(BJ)
  FREE ENERGIE OF THE ION-ELECTRON SYSTEM (eV)
  ---------------------------------------------------
  free  energy   TOTEN  =      -188.79267781 eV
  energy  without entropy=     -188.79267781  energy(sigma->0) =     -188.79267781
 Edisp (eV)   -1.10559
  in kB      -2.33559    -2.06092    -2.01588    -0.00346    -0.13087     0.00404
  external pressure =       -2.14 kB  Pullay stress =        0.00 kB
 VOLUME and BASIS-vectors are now :
 -----------------------------------------------------------------------------
  energy-cutoff  :      600.00
  volume of cell :      312.69
      direct lattice vectors                 reciprocal lattice vectors
     3.954456856 -0.000051871 -0.000324849     0.252879230 -0.000007711  0.000012024
     0.000240173  7.850924583 -0.016284430    -0.000000155  0.127327448 -0.022218084
    -0.000425159  1.756820035 10.067988327     0.000008159  0.000205945  0.099288772
  length of vectors
     3.954456869  7.850941475 10.220117698     0.252879230  0.129251392  0.099288986

VASP's OUTCAR for polymorph S180, relaxed in r2SCAN+D4
  FREE ENERGIE OF THE ION-ELECTRON SYSTEM (eV)
  ---------------------------------------------------
  free  energy   TOTEN  =      -188.32187072 eV
  energy  without entropy=     -188.32187072  energy(sigma->0) =     -188.32187072
  Edisp (eV):   -0.62453
  in kB      -2.57255    -2.29629    -2.17375    -0.00587    -0.09730     0.00094
  external pressure =       -2.35 kB  Pullay stress =        0.00 kB
 VOLUME and BASIS-vectors are now :
 -----------------------------------------------------------------------------
  energy-cutoff  :      600.00
  volume of cell :      316.95
      direct lattice vectors                 reciprocal lattice vectors
     3.966263721 -0.000061748 -0.000282482     0.252126453 -0.000007079  0.000009207
     0.000221596  7.876542968 -0.012014199     0.000000400  0.126925503 -0.022125707
    -0.000320742  1.768085215 10.142731466     0.000007022  0.000150345  0.098566563
  length of vectors
     3.966263732  7.876552134 10.295684874     0.252126453  0.128839552  0.098566678

VASP's OUTCAR for polymorph S180, relaxed in r2SCAN+rVV10
  FREE ENERGIE OF THE ION-ELECTRON SYSTEM (eV)
  ---------------------------------------------------
  free  energy   TOTEN  =      -183.77283189 eV
  energy  without entropy=     -183.77283189  energy(sigma->0) =     -183.77283189
  in kB      -2.33791    -2.05702    -2.14419     0.00198    -0.17547     0.00842
  external pressure =       -2.18 kB  Pullay stress =        0.00 kB
 VOLUME and BASIS-vectors are now :
 -----------------------------------------------------------------------------
  energy-cutoff  :      600.00
  volume of cell :      309.70
      direct lattice vectors                 reciprocal lattice vectors
     3.946184498 -0.000226869 -0.003679439     0.253409125 -0.000003472 -0.000227573
     0.000089878  7.831230876 -0.019402655    -0.000014024  0.127637084 -0.022910514
     0.009020370  1.798028972 10.017018930     0.000093055  0.000247228  0.099785639
  length of vectors
     3.946186220  7.831254912 10.177114414     0.253409227  0.129676972  0.099785989

VASP's OUTCAR for polymorph S174, relaxed in r2SCAN+D3(BJ)
  FREE ENERGIE OF THE ION-ELECTRON SYSTEM (eV)
  ---------------------------------------------------
  free  energy   TOTEN  =      -188.79946205 eV
  energy  without entropy=     -188.79946205  energy(sigma->0) =     -188.79946205
 Edisp (eV)   -1.12512
  in kB      -2.62994    -2.36261    -2.34037     0.00000     0.00000     0.00000
  external pressure =       -2.44 kB  Pullay stress =        0.00 kB
 VOLUME and BASIS-vectors are now :
 -----------------------------------------------------------------------------
  energy-cutoff  :      600.00
  volume of cell :      305.81
      direct lattice vectors                 reciprocal lattice vectors
    -4.070520079  0.000000000  0.000000000    -0.245668853 -0.000000000 -0.000000000
     0.000000000  0.000000000 -7.307964953    -0.000000000 -0.000000000 -0.136837000
     0.000000000-10.280155384  0.000000000    -0.000000000 -0.097274794 -0.000000000
  length of vectors
     4.070520079  7.307964953 10.280155384     0.245668853  0.136837000  0.097274794

VASP's OUTCAR for polymorph S174, relaxed in r2SCAN+D4
  FREE ENERGIE OF THE ION-ELECTRON SYSTEM (eV)
  ---------------------------------------------------
  free  energy   TOTEN  =      -188.31967329 eV
  energy  without entropy=     -188.31967329  energy(sigma->0) =     -188.31967329
  Edisp (eV):   -0.63535
  in kB      -2.72268    -2.37905    -2.42812     0.00000     0.00000     0.00000
  external pressure =       -2.51 kB  Pullay stress =        0.00 kB
 VOLUME and BASIS-vectors are now :
 -----------------------------------------------------------------------------
  energy-cutoff  :      600.00
  volume of cell :      309.57
      direct lattice vectors                 reciprocal lattice vectors
    -4.075335042  0.000000000  0.000000000    -0.245378598 -0.000000000 -0.000000000
     0.000000000  0.000000000 -7.326759042    -0.000000000 -0.000000000 -0.136485995
     0.000000000-10.367884469  0.000000000    -0.000000000 -0.096451692 -0.000000000
  length of vectors
     4.075335042  7.326759042 10.367884469     0.245378598  0.136485995  0.096451692

VASP's OUTCAR for polymorph S174, relaxed in r2SCAN+rVV10
  FREE ENERGIE OF THE ION-ELECTRON SYSTEM (eV)
  ---------------------------------------------------
  free  energy   TOTEN  =      -183.7993426896 eV
  energy  without entropy=     -183.7993426896  energy(sigma->0) =     -183.79934269
  in kB       -2.5449125     -2.3255413     -2.5254052      0.0000000      0.0000000      0.0000000
  external PRESSURE =      -2.4652863 kB  Pullay stress =       0.0000000 kB
 VOLUME and BASIS-vectors are now :
 -----------------------------------------------------------------------------
  energy-cutoff  :      600.00
  volume of cell :      302.61
      direct lattice vectors                 reciprocal lattice vectors
    -4.066203241  0.000000000  0.000000000    -0.245929665  0.000000000  0.000000000
     0.000000000  0.000000000 -7.294571177     0.000000000  0.000000000 -0.137088250
     0.000000000-10.202052373  0.000000000     0.000000000 -0.098019493  0.000000000
  length of vectors
     4.066203241  7.294571177 10.202052373     0.245929665  0.137088250  0.098019493

VASP's OUTCAR for polymorph S326, relaxed in r2SCAN+D3(BJ)
  FREE ENERGIE OF THE ION-ELECTRON SYSTEM (eV)
  ---------------------------------------------------
  free  energy   TOTEN  =      -377.49045775 eV
  energy  without entropy=     -377.49045775  energy(sigma->0) =     -377.49045775
 Edisp (eV)   -2.30026
  in kB      -3.20395    -2.26870    -1.96912    -0.00377    -0.11259     0.01016
  external pressure =       -2.48 kB  Pullay stress =        0.00 kB
 VOLUME and BASIS-vectors are now :
 -----------------------------------------------------------------------------
  energy-cutoff  :      600.00
  volume of cell :      611.13
      direct lattice vectors                 reciprocal lattice vectors
     4.084165175 -0.000117475  0.001164049     0.244851797 -0.000387767 -0.013080935
     0.012562641  7.968374294 -0.001061402     0.000008284  0.125493915 -0.016401604
     1.007109269  2.454221180 18.778539545    -0.000015177  0.000007117  0.053252161
  length of vectors
     4.084165342  7.968384268 18.964994546     0.245201272  0.126561192  0.053252164

VASP's OUTCAR for polymorph S326, relaxed in r2SCAN+D4
  FREE ENERGIE OF THE ION-ELECTRON SYSTEM (eV)
  ---------------------------------------------------
  free  energy   TOTEN  =      -376.56858222 eV
  energy  without entropy=     -376.56858222  energy(sigma->0) =     -376.56858222
  Edisp (eV):   -1.35420
  in kB      -3.39927    -2.45534    -2.10563    -0.00068    -0.03949    -0.00883
  external pressure =       -2.65 kB  Pullay stress =        0.00 kB
 VOLUME and BASIS-vectors are now :
 -----------------------------------------------------------------------------
  energy-cutoff  :      600.00
  volume of cell :      620.69
      direct lattice vectors                 reciprocal lattice vectors
     4.083088054 -0.000559569  0.001087096     0.244916047 -0.000376382 -0.012875019
     0.011697229  7.970149314 -0.010484132     0.000021453  0.125447081 -0.016003588
     1.006228389  2.432626750 19.069942743    -0.000013950  0.000068989  0.052430478
  length of vectors
     4.083088237  7.970164793 19.250789197     0.245254517  0.126463771  0.052430525

VASP's OUTCAR for polymorph S326, relaxed in r2SCAN+rVV10
  FREE ENERGIE OF THE ION-ELECTRON SYSTEM (eV)
  ---------------------------------------------------
  free  energy   TOTEN  =      -367.44702130 eV
  energy  without entropy=     -367.44702130  energy(sigma->0) =     -367.44702130
  in kB      -3.19965    -2.09040    -1.85250     0.04395    -0.21073     0.04945
  external pressure =       -2.38 kB  Pullay stress =        0.00 kB
 VOLUME and BASIS-vectors are now :
 -----------------------------------------------------------------------------
  energy-cutoff  :      600.00
  volume of cell :      603.92
      direct lattice vectors                 reciprocal lattice vectors
     4.080164505  0.001213838  0.008649068     0.245114964 -0.000206948 -0.012616981
     0.010265539  7.955626428  0.068941613    -0.000004615  0.125831380 -0.015482697
     0.960728794  2.291943484 18.626856218    -0.000113798 -0.000465630  0.053749088
  length of vectors
     4.080173852  7.955931761 18.791907229     0.245439558  0.126780322  0.053751225

VASP's OUTCAR for polymorph S319, relaxed in r2SCAN+D3(BJ)
  FREE ENERGIE OF THE ION-ELECTRON SYSTEM (eV)
  ---------------------------------------------------
  free  energy   TOTEN  =      -377.38737657 eV
  energy  without entropy=     -377.38737657  energy(sigma->0) =     -377.38737657
 Edisp (eV)   -2.28187
  in kB      -2.11306    -3.34872    -2.42931     0.00000     0.00000     0.02514
  external pressure =       -2.63 kB  Pullay stress =        0.00 kB
 VOLUME and BASIS-vectors are now :
 -----------------------------------------------------------------------------
  energy-cutoff  :      600.00
  volume of cell :      610.83
      direct lattice vectors                 reciprocal lattice vectors
     0.000000000  4.053020227  0.000000000     0.000000000  0.246729585  0.000000000
    -0.913444442  0.000000000  7.920591363    -0.000145989  0.000000000  0.126236363
    19.025146840  0.000000000  0.022002113     0.052555003  0.000000000  0.006060921
  length of vectors
     4.053020227  7.973089005 19.025159562     0.246729585  0.126236447  0.052903337

VASP's OUTCAR for polymorph S319, relaxed in r2SCAN+D4
  FREE ENERGIE OF THE ION-ELECTRON SYSTEM (eV)
  ---------------------------------------------------
  free  energy   TOTEN  =      -376.46512545 eV
  energy  without entropy=     -376.46512545  energy(sigma->0) =     -376.46512545
  Edisp (eV):   -1.33527
  in kB      -2.76841    -3.75388    -2.87156     0.00000     0.00000     0.08371
  external pressure =       -3.13 kB  Pullay stress =        0.00 kB
 VOLUME and BASIS-vectors are now :
 -----------------------------------------------------------------------------
  energy-cutoff  :      600.00
  volume of cell :      621.26
      direct lattice vectors                 reciprocal lattice vectors
     0.000000000  4.062032913  0.000000000     0.000000000  0.246182151  0.000000000
    -0.912888832  0.000000000  7.935968499    -0.000334888  0.000000000  0.125970042
    19.266213060  0.000000000  0.051218674     0.051888468  0.000000000  0.005968824
  length of vectors
     4.062032913  7.988301574 19.266281141     0.246182151  0.125970487  0.052230642

VASP's OUTCAR for polymorph S319, relaxed in r2SCAN+rVV10
  FREE ENERGIE OF THE ION-ELECTRON SYSTEM (eV)
  ---------------------------------------------------
  free  energy   TOTEN  =      -367.35099848 eV
  energy  without entropy=     -367.35099848  energy(sigma->0) =     -367.35099848
  in kB      -1.47720    -2.82778    -1.56134     0.00000     0.00000     0.05100
  external pressure =       -1.96 kB  Pullay stress =        0.00 kB
 VOLUME and BASIS-vectors are now :
 -----------------------------------------------------------------------------
  energy-cutoff  :      600.00
  volume of cell :      602.68
      direct lattice vectors                 reciprocal lattice vectors
    -0.000000000  4.048592900  0.000000000     0.000000000  0.246999396  0.000000000
    -0.887497067  0.000000000  7.902252750     0.000423570  0.000000000  0.126593764
    18.844926241 -0.000000000 -0.063053210     0.053084629  0.000000000  0.005961901
  length of vectors
     4.048592900  7.951933700 18.845031725     0.246999396  0.126594472  0.053418369

VASP's OUTCAR for polymorph S323, relaxed in r2SCAN+D3(BJ)
  FREE ENERGIE OF THE ION-ELECTRON SYSTEM (eV)
  ---------------------------------------------------
  free  energy   TOTEN  =      -377.48609182 eV
  energy  without entropy=     -377.48609182  energy(sigma->0) =     -377.48609182
 Edisp (eV)   -2.29431
  in kB      -3.67184    -2.64617    -2.67777    -0.00409     0.05300     0.19620
  external pressure =       -3.00 kB  Pullay stress =        0.00 kB
 VOLUME and BASIS-vectors are now :
 -----------------------------------------------------------------------------
  energy-cutoff  :      600.00
  volume of cell :      613.22
      direct lattice vectors                 reciprocal lattice vectors
     4.072099474 -0.005791446  0.049728035     0.245650096  0.000009103 -0.006265597
    -0.001327818  7.960542325 -0.040493399     0.000314014  0.125563220 -0.011090387
     0.482377256  1.669427310 18.914591546    -0.000645162  0.000268789  0.052861966
  length of vectors
     4.072407218  7.960645425 18.994247780     0.245729989  0.126052440  0.052866586

VASP's OUTCAR for polymorph S323, relaxed in r2SCAN+D4
  FREE ENERGIE OF THE ION-ELECTRON SYSTEM (eV)
  ---------------------------------------------------
  free  energy   TOTEN  =      -376.56304388 eV
  energy  without entropy=     -376.56304388  energy(sigma->0) =     -376.56304388
  Edisp (eV):   -1.35830
  in kB      -2.47699    -1.28257    -2.13252     0.08862     0.14173    -0.03422
  external pressure =       -1.96 kB  Pullay stress =        0.00 kB
 VOLUME and BASIS-vectors are now :
 -----------------------------------------------------------------------------
  energy-cutoff  :      600.00
  volume of cell :      620.48
      direct lattice vectors                 reciprocal lattice vectors
     4.057823803 -0.006319703  0.053897315     0.246522707  0.000044309 -0.006408975
    -0.002395611  7.938168816 -0.037267019     0.000341417  0.125922382 -0.010939647
     0.500450621  1.672008011 19.261507588    -0.000689156  0.000243510  0.051913784
  length of vectors
     4.058186648  7.938256655 19.340417166     0.246606005  0.126397147  0.051918929

VASP's OUTCAR for polymorph S331, relaxed in r2SCAN+D3(BJ)
  FREE ENERGIE OF THE ION-ELECTRON SYSTEM (eV)
  ---------------------------------------------------
  free  energy   TOTEN  =      -377.37602426 eV
  energy  without entropy=     -377.37602426  energy(sigma->0) =     -377.37602426
 Edisp (eV)   -2.28237
  in kB      -2.87248    -1.97011    -1.73759     0.00073     0.01875    -0.00219
  external pressure =       -2.19 kB  Pullay stress =        0.00 kB
 VOLUME and BASIS-vectors are now :
 -----------------------------------------------------------------------------
  energy-cutoff  :      600.00
  volume of cell :      611.08
      direct lattice vectors                 reciprocal lattice vectors
     4.033896441 -0.000094696  0.000759746     0.247894343  0.000032389  0.026184456
    -0.000290974  7.997670700 -0.007138160     0.000002665  0.125037689  0.001436973
    -2.000660292 -0.217633285 18.940986291    -0.000009942  0.000047121  0.052795052
  length of vectors
     4.033896514  7.997673891 19.047597421     0.249273409  0.125045945  0.052795074

VASP's OUTCAR for polymorph S331, relaxed in r2SCAN+D4
  FREE ENERGIE OF THE ION-ELECTRON SYSTEM (eV)
  ---------------------------------------------------
  free  energy   TOTEN  =      -376.45620680 eV
  energy  without entropy=     -376.45620680  energy(sigma->0) =     -376.45620680
  Edisp (eV):   -1.33634
  in kB      -3.23966    -2.39564    -2.09821    -0.02319    -0.00393    -0.00485
  external pressure =       -2.58 kB  Pullay stress =        0.00 kB
 VOLUME and BASIS-vectors are now :
 -----------------------------------------------------------------------------
  energy-cutoff  :      600.00
  volume of cell :      621.55
      direct lattice vectors                 reciprocal lattice vectors
     4.041568337  0.000057666  0.001051220     0.247421986  0.000009862  0.025814156
     0.000010816  8.009918025 -0.003163855    -0.000002134  0.124845759  0.001356745
    -2.003122727 -0.208682284 19.199491267    -0.000013547  0.000020573  0.052083524
  length of vectors
     4.041568474  8.009918650 19.304831361     0.248764969  0.124853131  0.052083529

VASP's OUTCAR for AgBr, relaxed in r2SCAN+D3(BJ)
  FREE ENERGIE OF THE ION-ELECTRON SYSTEM (eV)
  ---------------------------------------------------
  free  energy   TOTEN  =       -33.7843674278 eV
  energy  without entropy=      -33.7843674278  energy(sigma->0) =      -33.78436743
 Edisp (eV)   -0.34212
  in kB      -3.81864    -3.81864    -3.81864     0.00000     0.00000     0.00000
  external pressure =       -3.82 kB  Pullay stress =        0.00 kB
 VOLUME and BASIS-vectors are now :
 -----------------------------------------------------------------------------
  energy-cutoff  :      600.00
  volume of cell :       47.21
      direct lattice vectors                 reciprocal lattice vectors
     0.000000000  2.868665454  2.868665454    -0.174297076  0.174297076  0.174297076
     2.868665454 -0.000000000  2.868665454     0.174297076 -0.174297076  0.174297076
     2.868665454  2.868665454 -0.000000000     0.174297076  0.174297076 -0.174297076
  length of vectors
     4.056905591  4.056905591  4.056905591     0.301891391  0.301891391  0.301891391

VASP's OUTCAR for AgBr, relaxed in r2SCAN+D4
  FREE ENERGIE OF THE ION-ELECTRON SYSTEM (eV)
  ---------------------------------------------------
  free  energy   TOTEN  =       -33.7094505753 eV
  energy  without entropy=      -33.7094505753  energy(sigma->0) =      -33.70945058
  Edisp (eV):   -0.26498
  in kB      -3.79526    -3.79526    -3.79526    -0.00000     0.00000     0.00000
  external pressure =       -3.80 kB  Pullay stress =        0.00 kB
 VOLUME and BASIS-vectors are now :
 -----------------------------------------------------------------------------
  energy-cutoff  :      600.00
  volume of cell :       47.55
      direct lattice vectors                 reciprocal lattice vectors
     0.000000000  2.875462829  2.875462829    -0.173885051  0.173885051  0.173885051
     2.875462829 -0.000000000  2.875462829     0.173885051 -0.173885051  0.173885051
     2.875462829  2.875462829 -0.000000000     0.173885051  0.173885051 -0.173885051
  length of vectors
     4.066518531  4.066518531  4.066518531     0.301177743  0.301177743  0.301177743

VASP's OUTCAR for CsF, relaxed in r2SCAN+D3(BJ)
  FREE ENERGIE OF THE ION-ELECTRON SYSTEM (eV)
  ---------------------------------------------------
  free  energy   TOTEN  =       -35.6519176165 eV
  energy  without entropy=      -35.6519176165  energy(sigma->0) =      -35.65191762
 Edisp (eV)   -0.13330
  in kB      -1.22532    -1.22532    -1.22532    -0.00000     0.00000     0.00000
  external pressure =       -1.23 kB  Pullay stress =        0.00 kB
 VOLUME and BASIS-vectors are now :
 -----------------------------------------------------------------------------
  energy-cutoff  :      600.00
  volume of cell :       53.56
      direct lattice vectors                 reciprocal lattice vectors
     0.000000000  2.991763262  2.991763262    -0.167125523  0.167125523  0.167125523
     2.991763262  0.000000000  2.991763262     0.167125523 -0.167125523  0.167125523
     2.991763262  2.991763262 -0.000000000     0.167125523  0.167125523 -0.167125523
  length of vectors
     4.230992181  4.230992181  4.230992181     0.289469897  0.289469897  0.289469897

VASP's OUTCAR for CsF, relaxed in r2SCAN+D4
  FREE ENERGIE OF THE ION-ELECTRON SYSTEM (eV)
  ---------------------------------------------------
  free  energy   TOTEN  =       -35.5839228204 eV
  energy  without entropy=      -35.5839228204  energy(sigma->0) =      -35.58392282
  Edisp (eV):   -0.06468
  in kB      -0.61347    -0.61347    -0.61347    -0.00000     0.00000     0.00000
  external pressure =       -0.61 kB  Pullay stress =        0.00 kB
 VOLUME and BASIS-vectors are now :
 -----------------------------------------------------------------------------
  energy-cutoff  :      600.00
  volume of cell :       53.85
      direct lattice vectors                 reciprocal lattice vectors
     0.000000000  2.997186920  2.997186920    -0.166823096  0.166823096  0.166823096
     2.997186920  0.000000000  2.997186920     0.166823096 -0.166823096  0.166823096
     2.997186920  2.997186920 -0.000000000     0.166823096  0.166823096 -0.166823096
  length of vectors
     4.238662391  4.238662391  4.238662391     0.288946077  0.288946077  0.288946077

VASP's OUTCAR for RbF, relaxed in r2SCAN+D3(BJ)
  FREE ENERGIE OF THE ION-ELECTRON SYSTEM (eV)
  ---------------------------------------------------
  free  energy   TOTEN  =       -25.1560898005 eV
  energy  without entropy=      -25.1560898005  energy(sigma->0) =      -25.15608980
 Edisp (eV)   -0.14540
  in kB      -1.62131    -1.62131    -1.62131     0.00000     0.00000    -0.00000
  external pressure =       -1.62 kB  Pullay stress =        0.00 kB
 VOLUME and BASIS-vectors are now :
 -----------------------------------------------------------------------------
  energy-cutoff  :      600.00
  volume of cell :       44.08
      direct lattice vectors                 reciprocal lattice vectors
     0.000000000  2.803808900  2.803808900    -0.178328844  0.178328844  0.178328844
     2.803808900  0.000000000  2.803808900     0.178328844 -0.178328844  0.178328844
     2.803808900  2.803808900  0.000000000     0.178328844  0.178328844 -0.178328844
  length of vectors
     3.965184572  3.965184572  3.965184572     0.308874618  0.308874618  0.308874618

VASP's OUTCAR for RbF, relaxed in r2SCAN+D4
  FREE ENERGIE OF THE ION-ELECTRON SYSTEM (eV)
  ---------------------------------------------------
  free  energy   TOTEN  =       -25.0672526537 eV
  energy  without entropy=      -25.0672526537  energy(sigma->0) =      -25.06725265
  Edisp (eV):   -0.05528
  in kB      -2.43628    -2.43628    -2.43628     0.00000    -0.00000     0.00000
  external pressure =       -2.44 kB  Pullay stress =        0.00 kB
 VOLUME and BASIS-vectors are now :
 -----------------------------------------------------------------------------
  energy-cutoff  :      600.00
  volume of cell :       44.68
      direct lattice vectors                 reciprocal lattice vectors
     0.000000000  2.816349320  2.816349320    -0.177534795  0.177534795  0.177534795
     2.816349320  0.000000000  2.816349320     0.177534795 -0.177534795  0.177534795
     2.816349320  2.816349320  0.000000000     0.177534795  0.177534795 -0.177534795
  length of vectors
     3.982919405  3.982919405  3.982919405     0.307499286  0.307499286  0.307499286
